# Optical properties: Cs16ScGaFeCoH28, polymorph S47

The nominal charges in Cs16ScGaFeCoH28 are Cs +1, Sc +3, Ga +3, Fe +3, Co +3 and H -1.

Optical properties of Cs16ScGaFeCoH28 in polymorph S47
Structure: S47 (P1), 48 atoms
Spins: parallel, as relaxed; U − J: Fe 1.5 eV, as calculated in VASP for this composition, chosen within the range tried to match HSE06's moment
Method: independent electrons in r²SCAN+rVV10+U, shifted by 1.44 eV to HSE06's gap
Left out: excitons, local fields (not in the ±; a field response has them), transitions that need a phonon, spin–orbit coupling in the spectrum, bands over 17 eV up, transitions within an open shell


VASP, static dielectric tensor before the shift
     E(ev)        X           Y           Z          XY          YZ          ZX
    0.000000    3.249940    3.367589    3.318920   -0.002879    0.004133   -0.011993

VASP, HSE06's levels at the band edges (eV)
 spin component 2
 k-point     1 :       0.0000    0.0000    0.0000
  band No.  band energies     occupation
    113       1.3806      1.00000
    114       1.4913      1.00000
    115       4.3069      0.00000
    116       4.5096      0.00000
 spin component 2
 k-point     3 :       0.5000    0.0000    0.5000
  band No.  band energies     occupation
    113       1.3662      1.00000
    114       1.4150      1.00000
    115       4.1602      0.00000
    116       4.5227      0.00000

Direct transitions in r²SCAN+rVV10+U, with oscillator strengths f along x, y, z
lowest: 1.320 eV at (0.5, 0, 0.5) in spin 2, (Fe d 94%) → (Co d 48%, Sc d 17% and Cs d 16%), f = 0.0003, 0.0003, 0.0001
lowest with f ≥ 0.05: 2.542 eV at (0.5, 0, 0.5) in spin 2, (H s 68% and Cs p 20%) → (Co d 48%, Sc d 17% and Cs d 16%), f = 0.0136, 0.0027, 0.0521

First and highest prominent peaks of the mean ε₂ below 13 eV
6.22 eV: 3.32, H s → Cs d 19% and H s → Sc d 9%
7.22 eV: 2.56, H s → Cs d 29%

Gap within each spin, in r²SCAN+U and in HSE06, both at 500 eV on a 2×1×1 mesh plus the band edges' points, with no rVV10 (eV)
spin 1: 2.20, 3.36
spin 2: 1.26, 2.67
with every transition shifted by one spin's change, 1.17 eV: mean permittivity 2.99, mean index at 589 nm 1.775

Highest prominent peak of the loss function below 19 eV
10.8 eV: 0.39
at the end of that range it is higher, 0.61, so that peak isn't the main loss
the last 2 eV aren't reliable (no local fields, and the bands are running out)

Colour of daylight after 10 µm (CIELAB)
after the shift: L* 100, a* -9, b* 17
with no shift: L* 63, a* 11, b* 96

Values (± is the change between k-meshes, and at least the last digit; the spectrum's two meshes share their count along a₂ and a₃)
Gap in r²SCAN+rVV10+U (eV): 1.23
Gap in HSE06 (eV): 2.67 ± 0.12
Least direct gap after the shift (eV): 2.76 ± 0.12
Gap in HSE06 with r²SCAN+U's spin–orbit change (eV): 2.65 ± 0.12
Mean electronic permittivity after the shift: 2.93 ± 0.04
Most that the missing bands could add to it, by the sum rule: 0.16
Mean permittivity with no shift: 3.31
Mean index at 589 nm: 1.752 ± 0.013
Birefringence at 589 nm without local fields: 0.030 ± 0.016
Abbe number: 23 ± 2
Energy at which absorption first reaches 1 per µm (eV): 4.05 ± 0.15
Absorption 0.5 eV above the least direct gap (1/µm): 0.1 ± 0.1
Ideal solar efficiency of a 500 nm film (%): 1.0 ± 0.2
Solar limit of a perfect absorber with the same gap (%): 9.4 ± 2.2

Wall time and hardware
r²SCAN+rVV10+U, self-consistent (for the spectrum), in VASP at 600 eV, 48 atoms of S47 (P1), 8 k-points, 165 bands: 1019 s on 60 CPU cores (AMD EPYC)
r²SCAN+rVV10+U, dielectric function at the held density (for the spectrum), in VASP at 600 eV, 48 atoms of S47 (P1), 8 k-points, 420 bands: 663 s on 60 CPU cores (AMD EPYC)
r²SCAN+rVV10+U, dielectric function at the held density (for the spectrum), in VASP at 600 eV, 48 atoms of S47 (P1), 12 k-points, 420 bands: 900 s on 60 CPU cores (AMD EPYC)
r²SCAN+rVV10+U, dipoles at single k-points at the held density (for the spectrum), in VASP at 600 eV, 48 atoms of S47 (P1), 2 k-points, 180 bands: 218 s on 60 CPU cores (AMD EPYC)
r²SCAN+U, self-consistent (for HSE06's gap), in VASP at 500 eV, 48 atoms of S47 (P1), 2 k-points, 160 bands: 452 s on 16 CPU cores (AMD EPYC)
r²SCAN+U, continued with the band edges' points (for HSE06's gap), in VASP at 500 eV, 48 atoms of S47 (P1), 3 k-points, 160 bands: 179 s on 16 CPU cores (AMD EPYC)
HSE06, self-consistent from converged r²SCAN+U orbitals (for HSE06's gap), in VASP at 500 eV, 48 atoms of S47 (P1), 3 k-points, 160 bands: 580 s on 16 CPU cores (AMD EPYC)
r²SCAN+U, self-consistent (for the error bar of HSE06's gap), in VASP at 500 eV, 48 atoms of S47 (P1), 1 k-point, 165 bands: 385 s on 60 CPU cores (AMD EPYC)
r²SCAN+U, continued with the band edges' points (for the error bar of HSE06's gap), in VASP at 500 eV, 48 atoms of S47 (P1), 2 k-points, 165 bands: 129 s on 60 CPU cores (AMD EPYC)
HSE06, self-consistent from converged r²SCAN+U orbitals (for the error bar of HSE06's gap), in VASP at 500 eV, 48 atoms of S47 (P1), 2 k-points, 150 bands: 183 s on 60 CPU cores (AMD EPYC)
r²SCAN+U, self-consistent (for the spin–orbit change), in VASP at 500 eV, 48 atoms of S47 (P1), 2 k-points, 160 bands: 415 s on 16 CPU cores (AMD EPYC)
r²SCAN+U, continued with the band edges' points (for the spin–orbit change), in VASP at 500 eV, 48 atoms of S47 (P1), 3 k-points, 160 bands: 162 s on 16 CPU cores (AMD EPYC)
Rough PBE+U steps, only to start the orbitals of spinors (for the spin–orbit change; the 2 starts that it took to settle the electrons), in VASP at 500 eV, 48 atoms of S47 (P1), 2 k-points, 320 bands: 489 s on 16 CPU cores (AMD EPYC)
r²SCAN+U with spin–orbit coupling, self-consistent (for the spin–orbit change; the 2 passes that it took to settle the electrons), in VASP at 500 eV, 48 atoms of S47 (P1), 2 k-points, 320 bands: 1379 s on 16 CPU cores (AMD EPYC)
r²SCAN+U with spin–orbit coupling, continued with the band edges' points (for the spin–orbit change), in VASP at 500 eV, 48 atoms of S47 (P1), 3 k-points, 320 bands: 498 s on 16 CPU cores (AMD EPYC)

Further known sources of error: the limited number of empty bands.
